# Carrier masses: VCo5F20, polymorph S3

The nominal charges in VCo5F20 are V +5, Co +3 and F -1.

Band edges (VASP, r²SCAN+U without spin–orbit coupling; interpolated by BoltzTraP2)
| State | Share that it stands for at 300 K | k-points | Valence top (eV) | Conduction bottom (eV) | Gap (eV) | Fit's miss at held-out points (meV) |
| --- | --- | --- | --- | --- | --- | --- |
| S3 | 1.00 | 100 | −1.567 | −0.007 | 1.560 | 1.7 |

Spins
U − J is 3.3 eV on Co d, as fixed by matching HSE06's moment in this compound. In the run that relaxed it, with no Hubbard term, the cell was a metal. The moments were started parallel, which needn't be the lowest order, with a net 40 μB, and the cell ended with 40.0. That state is kept at every temperature. That parts the two spins' edges by 34 meV for holes and 1094 meV for electrons. Once heat disorders the moments both spins would count alike, which can double a band's effective density of states and add up to (k/e) ln 2 to the size of its Seebeck coefficient.

Effective masses at 300 K and a net doping of 10¹⁷ per cm³, in mₑ (BoltzTraP2; the conductivity mass is the harmonic mean of three perpendicular axes; k and [u v w], a lattice direction within 8°, refer to the cell that was run, which may be oblique and unlike the conventional one, and directions in round brackets are Cartesian in its frame; ± is the largest change with a tenth of the k-points left out)
| State | Carriers | Edge at k | Valleys there, with spin | Band's width (eV) | Conductivity mass | Lightest | Heaviest | Density-of-states mass |
| --- | --- | --- | --- | --- | --- | --- | --- | --- |
| S3 | holes | (0, 0.5, 0) | 1 | 0.14 | 15.1 ± 0.1 | 8.5 along [1 0 0] | over 30 along (0.00, 0.00, 1.00) | 6.7 |
| S3 | electrons | (0, 0, 0.5) | 1 | 0.38 | 3.19 ± 0.05 | 1.7 along [1 0 0] | over 30 along (0.00, 0.00, 1.00) | 2.2 |

These masses rest on the first bands, whose run ended with a large residual in its density, so they're less sure than their bars.

The undoped crystal, with the gap for atoms at rest as these bands have it
| State | T (K) | Gap (eV) | N_c (per cm³) | N_v (per cm³) | Carriers of each kind (per cm³) |
| --- | --- | --- | --- | --- | --- |
| S3 | 300 | 1.56 | 8.2×10¹⁹ | 4.3×10²⁰ | 1.5×10⁷ |
| S3 | 600 | 1.56 | 1.9×10²⁰ | 1.1×10²¹ | 1.3×10¹⁴ |
| S3 | 900 | 1.56 | 3.4×10²⁰ | 1.7×10²¹ | 3.2×10¹⁶ |

No mobility from the Boltzmann equation
For holes and electrons: Moments that heat has disordered would scatter the carriers and change their bands, which this calculation leaves out.

The open shells' filling is the one in which this run settled, from one start. If another filling lies lower, the gap could differ, and the masses by far more than their error bars.

Wall time and hardware
VASP, r²SCAN+U, the density and the bands at 100 k-points, with their fit; 52 atoms; 16346 s on 60 CPUs (AMD EPYC)
BoltzTraP2, four fits of the bands with their transport sums; 52 atoms; 26 s on 4 CPUs (AMD EPYC)
BoltzTraP2, one fit with the sums for the Hall factor; 52 atoms; 24 s on 16 CPUs (Intel Xeon @ 2.80GHz)

Further known sources of error: the electrons' incomplete convergence.
